# Thermal conductivity of the lattice: MnAsTe4F, polymorph S26

The nominal charges in MnAsTe4F are Mn +4, As +5, Te -2 and F -1.

Thermal conductivity of the lattice of polymorph S26, from three-phonon and isotope scattering in the learned potential (phono3py, relaxation times, with the terms between branches)
| T (K) | Mean over directions (W/(m K)) | Share from coherence between branches |
| --- | --- | --- |
| 100 | 1.98 | 3% |
| 200 | 1.06 | 9% |
| 300 | 0.767 | 16% |
| 600 | 0.485 | 34% |
| 900 | 0.398 | 46% |

At 300 K, in W/(m K)
| Mean | Error bar | Along a | Along b | Along c | Mean with 30 nm grains |
| --- | --- | --- | --- | --- | --- |
| 0.8 | ±0.3 | 1.27 | 0.661 | 0.358 | 0.619 |

Sources of the error bar of S26, added in quadrature
| Source | Arithmetic | Change (W/(m K)) |
| --- | --- | --- |
| Mesh, carried on to an endless one | (0.767 − 0.745)/(∛(560/240) − 1) | 0.067 |
| Range of the constants | 1.019 − 0.745 | 0.274 |

Diffusivity κ/C and effusivity √(κC) of S26, from the mean conductivity and the harmonic heat capacity
| T (K) | κ (W/(m K)) | C (MJ/(m³ K)) | Diffusivity (mm²/s) | Effusivity (W √s/(m² K)) |
| --- | --- | --- | --- | --- |
| 100 | 1.98 | 1.12 | 1.77 | 1490 |
| 300 | 0.767 | 1.47 | 0.523 | 1060 |
| 600 | 0.485 | 1.52 | 0.320 | 860 |

The modes of S26 at 300 K, with medians weighted by the heat carried as particles
| Median frequency (THz) | Speed (km/s) | Lifetime (ps) | Mean free path (nm) |
| --- | --- | --- | --- |
| 1.1 | 1.24 | 5.5 | 6.2 |

Anharmonicity of S26
| T (K) | Width ÷ frequency, capped at 100%, mean by heat capacity | Heat capacity in overdamped modes | Anharmonic share of the rms force |
| --- | --- | --- | --- |
| 100 | 0.8% | 0.0% | 20% |
| 300 | 2.9% | 0.0% | 28% |
| 600 | 6.0% | 0.0% | 40% |

Limits and warnings
The bar is the mean's alone, and covers the mesh and the range of the third-order constants, but those constants weren't tested against DFT for S26. It doesn't cover the harmonic supercell's size, four-phonon scattering, the shift of frequencies with temperature or defects, which may matter more.
In S26 a shorter range for the third-order constants changes the value by 37%, so it isn't converged in that range.
For these phonons DFT's structure of S26 was relaxed afresh in the learned potential, which changed it by −1.8% in volume and up to 0.46 Å in an atom's place. The phonons are those of the result, which can differ from the search's structure too.
With the force constants interpolated between the supercell's own wave vectors, S26 has imaginary modes down to 0.43i THz, which are left out of any sum that meets them. At q = (0, 0, 1/2) in the conventional cell's reciprocal axes, interpolation gives 0.43i THz, and a supercell that holds that wave vector gives 0.34 THz. So that mode is an artefact of the interpolation. False softness tends to overstate the atoms' thermal motion, and makes other values that hang on the lowest modes less sure.
The potential has no spins, so magnetic order, its heat capacity and its coupling to the lattice are left out.
In S26 40% of the rms force at 600 K isn't harmonic, so its values at that temperature and above are rough.
No separate long-range electric term is added to the phonons, so the splitting of longitudinal from transverse optical modes is missing at Γ and rough near it.
The values are for a perfect crystal, and assume that the phase survives at each temperature.

Wall time and hardware
The test of anharmonicity, the third-order constants and phono3py's three runs, in the learned potential, for S26 (14 atoms in the cell): 503 s on one H100 and 20 CPU cores, both shared with up to five other calculations.


